# A search for the first reaction for S57: K12Mg4Zn3Sn5F36

Its self-consistent runs, the preliminary ones and those for corrections included. Energies and band edges depend on the cutoff and k-points, and different programs and functionals share no zero
| Program | Functional | Cutoff (eV) | Cell | Å³/atom | k-points | Energy (eV) | Pressure (GPa) | Largest force (eV/Å) |
| --- | --- | --- | --- | --- | --- | --- | --- | --- |
| VASP | r2scan+rvv10 (spin) | 500 | K1Mg1F3 | 12.656 | 10 | −38.78097 |  | 0.0000 |
| VASP | r2scan+rvv10 | 600 | K1Mg1F3 | 12.374 | 8 | −38.78333 | −0.049 | 0.0000 |
| VASP | r2scan+rvv10 | 600 | K1Mg1F3 | 12.374 | 28 | −38.78333 | −0.046 | 0.0000 |
| VASP | r2scan+rvv10 (spin) | 500 | K8Sn8F24 | 18.954 | 6 | −436.73153 |  | 0.0994 |
| VASP | r2scan+rvv10 | 600 | K8Sn8F24 | 17.909 | 6 | −436.90097 | 0.053 | 0.0091 |
| VASP | r2scan+rvv10 | 600 | K8Sn8F24 | 17.909 | 19 | −436.89854 | −0.020 | 0.0091 |
| VASP | r2scan+rvv10 (spin) | 500 | K1Zn1F3 | 13.207 | 10 | −39.43371 |  | 0.0000 |
| VASP | r2scan+rvv10 | 600 | K1Zn1F3 | 13.108 | 8 | −39.42547 | −0.063 | 0.0000 |
| VASP | r2scan+rvv10 | 600 | K1Zn1F3 | 13.108 | 28 | −39.42582 | −0.052 | 0.0000 |
| VASP | r2scan+rvv10 (spin) | 500 | Al10O16 | 9.125 | 8 | −240.58110 |  | 0.3450 |
| VASP | r2scan+rvv10 (spin) | 600 | Al10O16 | 9.067 | 8 | −240.60409 | 0.070 | 0.0062 |
| VASP | r2scan+rvv10 | 500 | Al10O16 | 9.067 | 10 | −240.20854 |  | 0.4591 |
| VASP | r2scan+rvv10 (spin) | 500 | Al10O16 | 9.067 | 10 | −240.61187 |  | 0.0062 |
| VASP | r2scan+rvv10 (spin) | 500 | Al10O16 | 9.067 | 10 | −240.59540 |  | 0.0713 |
| VASP | r2scan+rvv10 (spin) | 500 | Al10O16 | 9.067 | 18 | −240.59589 |  | 0.0715 |
| VASP | r2scan+rvv10 (spin) | 600 | Al10O16 | 9.067 | 24 | −240.60616 | 0.078 | 0.0064 |
| VASP | r2scan+rvv10 (spin) | 500 | Al4O6 | 8.514 | 13 | −95.09788 |  | 0.0292 |
| VASP | r2scan+rvv10 | 600 | Al4O6 | 8.441 | 10 | −95.10422 | 0.030 | 0.0027 |
| VASP | r2scan+rvv10 | 600 | Al4O6 | 8.441 | 32 | −95.10554 | 0.064 | 0.0028 |
| VASP | r2scan+rvv10 (spin) | 500 | Al4O6 | 9.364 | 20 | −94.79500 |  | 0.0631 |
| VASP | r2scan+rvv10 | 600 | Al4O6 | 9.300 | 13 | −94.79479 | 0.026 | 0.0050 |
| VASP | r2scan+rvv10 | 600 | Al4O6 | 9.300 | 69 | −94.79680 | 0.010 | 0.0049 |
| VASP | r2scan+rvv10 (spin) | 500 | Al16O24 | 8.998 | 8 | −379.15759 |  | 0.0680 |
| VASP | r2scan+rvv10 | 600 | Al16O24 | 8.921 | 6 | −379.18509 | −0.020 | 0.0148 |
| VASP | r2scan+rvv10 | 600 | Al16O24 | 8.921 | 18 | −379.18873 | 0.034 | 0.0150 |
| VASP | r2scan+rvv10 (spin) | 500 | Sn2O4 | 12.091 | 15 | −83.33456 |  | 0.0493 |
| VASP | r2scan+rvv10 | 600 | Sn2O4 | 12.034 | 12 | −83.33603 | −0.226 | 0.0032 |
| VASP | r2scan+rvv10 | 600 | Sn2O4 | 12.034 | 42 | −83.34061 | −0.148 | 0.0051 |
| VASP | r2scan+rvv10 (spin) | 500 | Zn2O2 | 11.788 | 21 | −35.15906 |  | 0.0176 |
| VASP | r2scan+rvv10 | 600 | Zn2O2 | 11.757 | 10 | −35.15202 | −0.087 | 0.0009 |
| VASP | r2scan+rvv10 | 600 | Zn2O2 | 11.757 | 48 | −35.15797 | −0.015 | 0.0007 |
| VASP | r2scan+rvv10 (spin) | 500 | K8Al4F20 | 13.777 | 6 | −262.61880 |  | 0.0508 |
| VASP | r2scan+rvv10 | 600 | K8Al4F20 | 13.433 | 5 | −262.58241 | 0.032 | 0.0045 |
| VASP | r2scan+rvv10 | 600 | K8Al4F20 | 13.433 | 16 | −262.58997 | 0.033 | 0.0050 |
| VASP | r2scan+rvv10 (spin) | 500 | Al4Zn2O8 | 9.410 | 8 | −131.18858 |  | 0.1236 |
| VASP | r2scan+rvv10 | 600 | Al4Zn2O8 | 9.356 | 4 | −131.17657 | 0.178 | 0.0061 |
| VASP | r2scan+rvv10 | 600 | Al4Zn2O8 | 9.356 | 16 | −131.18080 | 0.025 | 0.0054 |
| VASP | r2scan+rvv10 (spin) | 500 | K4Al4Mg4F24 | 12.865 | 8 | −278.32514 |  | 0.0863 |
| VASP | r2scan+rvv10 | 600 | K4Al4Mg4F24 | 12.509 | 5 | −278.33020 | 0.005 | 0.0038 |
| VASP | r2scan+rvv10 | 600 | K4Al4Mg4F24 | 12.509 | 16 | −278.33015 | −0.029 | 0.0032 |
| VASP | r2scan+rvv10 (spin) | 500 | Sn12O24 | 12.013 | 6 | −499.65001 |  | 0.0407 |
| VASP | r2scan+rvv10 | 600 | Sn12O24 | 11.934 | 6 | −499.66321 | 0.077 | 0.0116 |
| VASP | r2scan+rvv10 | 600 | Sn12O24 | 11.934 | 18 | −499.67824 | 0.049 | 0.0099 |
| VASP | r2scan+rvv10 (spin) | 500 | K4Al4F16 | 13.827 | 8 | −192.77080 |  | 0.0752 |
| VASP | r2scan+rvv10 | 600 | K4Al4F16 | 13.298 | 6 | −192.83285 | 0.022 | 0.0062 |
| VASP | r2scan+rvv10 | 600 | K4Al4F16 | 13.298 | 26 | −192.83306 | 0.018 | 0.0056 |
